# A pull to the peak of the stress for S7: SrSn3PbTe9

Its self-consistent runs, the preliminary ones and those for corrections included. Energies and band edges depend on the cutoff and k-points, and different programs and functionals share no zero. A gap that is reported also takes in k-points off these meshes
| Program | Functional | Cutoff (eV) | Cell | Å³/atom | k-points | Energy (eV) | Band edges on its mesh (eV) | Pressure (GPa) | Largest force (eV/Å) |
| --- | --- | --- | --- | --- | --- | --- | --- | --- | --- |
| Our DFT code | r2scan+rvv10 | 500 | Sr3Pb3Sn9Te27 | 32.545 | 19 | −289569.45158 |  | −0.001 | 0.0018 |
| Our DFT code | r2scan+rvv10 | 500 | Sr3Pb3Sn9Te27 | 32.545 | 38 | −289569.37257 |  | −0.017 | 0.1096 |
| Our DFT code | r2scan+rvv10 | 500 | Sr3Pb3Sn9Te27 | 32.505 | 38 | −289569.40613 |  | 0.003 | 0.0083 |
| Our DFT code | r2scan+rvv10 | 500 | Sr3Pb3Sn9Te27 | 32.646 | 28 | −289569.37426 |  | −0.113 | 0.0009 |
| Our DFT code | r2scan+rvv10 | 500 | Sr3Pb3Sn9Te27 | 32.974 | 28 | −289569.33971 |  | −0.446 | 0.0021 |
| Our DFT code | r2scan+rvv10 | 500 | Sr3Pb3Sn9Te27 | 32.974 | 28 | −289569.37204 |  | −0.431 | 0.0017 |
| Our DFT code | r2scan+rvv10 | 500 | Sr3Pb3Sn9Te27 | 32.645 | 28 | −289569.35666 |  | −0.146 | 0.0012 |
| Our DFT code | r2scan+rvv10 | 500 | Sr3Pb3Sn9Te27 | 32.645 | 28 | −289569.36998 |  | −0.112 | 0.0017 |
| Our DFT code | r2scan+rvv10 | 500 | Sr3Pb3Sn9Te27 | 32.645 | 28 | −289569.37716 |  | −0.105 | 0.0016 |
| Our DFT code | r2scan+rvv10 | 500 | Sr3Pb3Sn9Te27 | 32.741 | 28 | −289569.38686 |  | −0.166 | 0.0009 |
| Our DFT code | r2scan+rvv10 | 500 | Sr3Pb3Sn9Te27 | 32.784 | 28 | −289569.38740 |  | −0.228 | 0.0028 |
| Our DFT code | r2scan+rvv10 | 500 | Sr3Pb3Sn9Te27 | 32.767 | 28 | −289569.38754 |  | −0.208 | 0.0012 |
| Our DFT code | r2scan+rvv10 | 500 | Sr3Pb3Sn9Te27 | 33.528 | 28 | −289568.88844 |  | −0.380 | 0.0009 |
| Our DFT code | r2scan+rvv10 | 500 | Sr3Pb3Sn9Te27 | 33.642 | 28 | −289569.02414 |  | −0.781 | 0.0010 |
| Our DFT code | r2scan+rvv10 | 500 | Sr3Pb3Sn9Te27 | 33.581 | 28 | −289569.02783 |  | −0.710 | 0.0011 |
| Our DFT code | r2scan+rvv10 | 500 | Sr3Pb3Sn9Te27 | 33.577 | 28 | −289569.02817 |  | −0.702 | 0.0021 |
| Our DFT code | r2scan+rvv10 | 500 | Sr3Pb3Sn9Te27 | 34.644 | 28 | −289568.10212 |  | −1.051 | 0.0014 |
| Our DFT code | r2scan+rvv10 | 500 | Sr3Pb3Sn9Te27 | 34.655 | 28 | −289568.10437 |  | −1.065 | 0.0010 |
| Our DFT code | r2scan+rvv10 | 500 | Sr3Pb3Sn9Te27 | 35.719 | 28 | −289566.95252 |  | −1.273 | 0.0105 |
| Our DFT code | r2scan+rvv10 | 500 | Sr3Pb3Sn9Te27 | 35.629 | 28 | −289566.96757 |  | −1.201 | 0.0038 |
| Our DFT code | r2scan+rvv10 | 500 | Sr3Pb3Sn9Te27 | 35.278 | 28 | −289566.97308 |  | −0.931 | 0.0079 |
| Our DFT code | r2scan+rvv10 | 500 | Sr3Pb3Sn9Te27 | 35.430 | 28 | −289566.98680 |  | −1.073 | 0.0099 |
| Our DFT code | r2scan+rvv10 | 500 | Sr3Pb3Sn9Te27 | 35.393 | 28 | −289566.99089 |  | −1.067 | 0.0030 |
| Our DFT code | r2scan+rvv10 | 500 | Sr3Pb3Sn9Te27 | 35.302 | 28 | −289566.99460 |  | −1.038 | 0.0107 |
| Our DFT code | r2scan+rvv10 | 500 | Sr3Pb3Sn9Te27 | 35.347 | 28 | −289566.99447 |  | −1.068 | 0.0068 |
| Our DFT code | r2scan+rvv10 | 500 | Sr3Pb3Sn9Te27 | 35.970 | 28 | −289566.34323 | 7.5178 7.6753 | −0.857 | 0.0036 |
| Our DFT code | r2scan+rvv10 | 500 | Sr3Pb3Sn9Te27 | 35.702 | 15 | −289566.52754 | 7.6376 7.8784 | −0.586 | 0.0048 |
| Our DFT code | r2scan+rvv10 | 500 | Sr3Pb3Sn9Te27 | 35.714 | 15 | −289566.61136 | 7.6228 7.8608 | −0.605 | 0.0045 |
| Our DFT code | r2scan+rvv10 | 500 | Sr3Pb3Sn9Te27 | 35.552 | 15 | −289566.70720 | 7.7226 8.0012 | −0.462 | 0.0068 |
| Our DFT code | r2scan+rvv10 | 500 | Sr3Pb3Sn9Te27 | 34.882 | 15 | −289567.06498 |  | −0.535 | 0.0098 |
| Our DFT code | r2scan+rvv10 | 500 | Sr3Pb3Sn9Te27 | 34.882 | 28 | −289567.07589 |  | −0.536 | 0.0105 |
| Our DFT code | r2scan+rvv10 | 500 | Sr3Pb3Sn9Te27 | 33.878 | 28 | −289567.13207 |  | −0.052 | 0.0069 |
| Our DFT code | r2scan+rvv10 | 500 | Sr3Pb3Sn9Te27 | 34.217 | 28 | −289567.38364 |  | −0.367 | 0.0030 |
| Our DFT code | r2scan+rvv10 | 500 | Sr3Pb3Sn9Te27 | 34.166 | 28 | −289568.10063 |  | −0.689 | 0.0077 |
| Our DFT code | r2scan+rvv10 | 500 | Sr3Pb3Sn9Te27 | 33.775 | 28 | −289568.77786 |  | −0.774 | 0.0094 |
| Our DFT code | r2scan+rvv10 | 500 | Sr3Pb3Sn9Te27 | 33.262 | 28 | −289569.21176 |  | −0.519 | 0.0089 |
| Our DFT code | r2scan+rvv10 | 500 | Sr3Pb3Sn9Te27 | 32.468 | 28 | −289569.35974 |  | 0.196 | 0.0037 |
| Our DFT code | r2scan+rvv10 | 500 | Sr3Pb3Sn9Te27 | 32.436 | 28 | −289569.37475 |  | 0.192 | 0.0121 |
| Our DFT code | r2scan+rvv10 | 500 | Sr3Pb3Sn9Te27 | 32.354 | 28 | −289569.37809 |  | 0.266 | 0.0064 |
| Our DFT code | r2scan+rvv10 | 500 | Sr3Pb3Sn9Te27 | 34.118 | 28 | −289568.60932 |  | −0.914 | 0.0012 |
| Our DFT code | r2scan+rvv10 | 500 | Sr3Pb3Sn9Te27 | 34.128 | 28 | −289568.60979 |  | −0.923 | 0.0016 |
| Our DFT code | r2scan+rvv10 | 500 | Sr3Pb3Sn9Te27 | 35.010 | 28 | −289567.53729 |  | −1.022 | 0.0060 |
| Our DFT code | r2scan+rvv10 | 500 | Sr3Pb3Sn9Te27 | 35.130 | 28 | −289567.54216 |  | −1.118 | 0.0074 |
| Our DFT code | r2scan+rvv10 | 500 | Sr3Pb3Sn9Te27 | 35.165 | 28 | −289567.54281 |  | −1.151 | 0.0101 |
| Our DFT code | r2scan+rvv10 | 500 | Sr3Pb3Sn9Te27 | 35.144 | 28 | −289567.54289 |  | −1.130 | 0.0083 |
| Our DFT code | r2scan+rvv10 | 500 | Sr3Pb3Sn9Te27 | 34.900 | 28 | −289567.82750 |  | −1.102 | 0.0058 |
| Our DFT code | r2scan+rvv10 | 500 | Sr3Pb3Sn9Te27 | 34.921 | 28 | −289567.82805 |  | −1.120 | 0.0077 |
| Our DFT code | r2scan+rvv10 | 500 | Sr3Pb3Sn9Te27 | 35.249 | 28 | −289567.26047 |  | −1.084 | 0.0037 |
| Our DFT code | r2scan+rvv10 | 500 | Sr3Pb3Sn9Te27 | 35.262 | 28 | −289567.26101 |  | −1.098 | 0.0069 |
